# A molecule's splitting by DFT for F1-1: La2GaCu10Si5Sb6

Its self-consistent runs, the preliminary ones and those for corrections included. Energies and band edges depend on the cutoff and k-points, and different programs and functionals share no zero. A gap that is reported also takes in k-points off these meshes
| Program | Functional | Cutoff (eV) | Cell | Å³/atom | k-points | Energy (eV) | Band edges on its mesh (eV) | Pressure (GPa) | Largest force (eV/Å) |
| --- | --- | --- | --- | --- | --- | --- | --- | --- | --- |
| Our DFT code | r2scan | 500 | La2Cu10Ga1Si5Sb6 | 18.191 | 9 | −124826.36478 |  | 0.906 | 0.0758 |
| Our DFT code | r2scan | 500 | La2Cu10Ga1Si5Sb6 | 18.366 | 33 | −124826.49092 |  | −0.002 | 0.0047 |
| Our DFT code | r2scan | 500 | La2Cu10Ga1Si5Sb6 | 18.366 | 67 | −124826.50004 |  | −0.004 | 0.0294 |
| Our DFT code | r2scan | 500 | Ga1Cu10Sb6Si5La2 | 33.165 | 25 | −124824.47482 |  | −0.739 | 0.2287 |
| Our DFT code | r2scan | 500 | Ga1Cu10Sb6Si5La2 | 33.165 | 25 | −124824.47793 |  | −0.750 | 0.1283 |
| Our DFT code | r2scan | 500 | H2 | 975.000 | 1 | −31.89127 | −10.8019 0.0807 | 0.000 | 0.0089 |
| Our DFT code | r2scan | 500 | Ga2Cu20Sb12Si10La4H2 | 31.839 | 11 | −249680.71254 |  | −0.715 | 0.2667 |
| Our DFT code | r2scan | 500 | Ga2Cu20Sb12Si10La4 | 33.165 | 11 | −249648.96529 |  | −0.759 | 0.1296 |
| Our DFT code | r2scan | 500 | Ga2Cu20Sb12Si10La4H2 | 31.839 | 11 | −249680.42118 |  | −0.731 | 0.2144 |
| Our DFT code | r2scan | 500 | Ga2Cu20Sb12Si10La4H2 | 31.839 | 11 | −249680.15569 |  | −0.721 | 0.2664 |
| Our DFT code | r2scan | 500 | Ga2Cu20Sb12Si10La4 | 33.165 | 11 | −249648.95829 |  | −0.748 | 0.2304 |
| Our DFT code | r2scan | 500 | Ga2Cu20Sb12Si10La4H2 | 31.839 | 11 | −249680.72441 |  | −0.738 | 0.2099 |
| Our DFT code | r2scan | 500 | Ga2Cu20Sb12Si10La4H2 | 31.839 | 11 | −249680.72612 |  | −0.739 | 0.2041 |
| Our DFT code | r2scan | 500 | Ga2Cu20Sb12Si10La4H2 | 31.839 | 11 | −249680.74389 |  | −0.747 | 0.2430 |
| Our DFT code | r2scan | 500 | Ga2Cu20Sb12Si10La4H2 | 31.839 | 11 | −249680.87505 |  | −0.761 | 0.1296 |
| Our DFT code | r2scan | 500 | Ga2Cu20Sb12Si10La4H2 | 31.839 | 11 | −249680.88078 |  | −0.758 | 0.1326 |
| Our DFT code | r2scan | 500 | Ga2Cu20Sb12Si10La4H2 | 31.839 | 11 | −249680.89210 |  | −0.751 | 0.1356 |
| Our DFT code | r2scan | 500 | Ga2Cu20Sb12Si10La4H2 | 31.839 | 11 | −249680.91379 |  | −0.758 | 0.1423 |
| Our DFT code | r2scan | 500 | Ga2Cu20Sb12Si10La4H2 | 31.839 | 11 | −249680.94763 |  | −0.756 | 0.1462 |
| Our DFT code | r2scan | 500 | Ga2Cu20Sb12Si10La4H2 | 31.839 | 11 | −249680.95305 |  | −0.691 | 0.1559 |
| Our DFT code | r2scan | 500 | Ga2Cu20Sb12Si10La4H2 | 31.839 | 11 | −249680.92797 |  | −0.696 | 0.1719 |
| Our DFT code | r2scan | 500 | Ga2Cu20Sb12Si10La4H2 | 31.839 | 11 | −249680.88519 |  | −0.682 | 0.1857 |
| Our DFT code | r2scan | 500 | Ga2Cu20Sb12Si10La4H2 | 31.839 | 11 | −249680.86132 |  | −0.661 | 0.1824 |
| Our DFT code | r2scan | 500 | Ga2Cu20Sb12Si10La4H2 | 31.839 | 11 | −249680.78679 |  | −0.657 | 0.2165 |
| Our DFT code | r2scan | 500 | Ga2Cu20Sb12Si10La4H2 | 31.839 | 11 | −249680.72766 |  | −0.658 | 0.2272 |
| Our DFT code | r2scan | 500 | Ga2Cu20Sb12Si10La4H2 | 31.839 | 11 | −249680.69533 |  | −0.680 | 0.2018 |
| Our DFT code | r2scan | 500 | Ga2Cu20Sb12Si10La4H2 | 31.839 | 11 | −249680.70768 |  | −0.713 | 0.1998 |
| Our DFT code | r2scan | 500 | Ga2Cu20Sb12Si10La4H2 | 31.839 | 11 | −249680.71499 |  | −0.697 | 0.2445 |
| Our DFT code | r2scan | 500 | Ga2Cu20Sb12Si10La4H2 | 31.839 | 11 | −249680.70666 |  | −0.681 | 0.1696 |
| Our DFT code | r2scan | 500 | Ga2Cu20Sb12Si10La4H2 | 31.839 | 11 | −249680.70689 |  | −0.686 | 0.1676 |
| Our DFT code | r2scan | 500 | Ga2Cu20Sb12Si10La4H2 | 31.839 | 11 | −249680.70793 |  | −0.686 | 0.1637 |
| Our DFT code | r2scan | 500 | Ga2Cu20Sb12Si10La4H2 | 31.839 | 11 | −249680.71098 |  | −0.695 | 0.1668 |
| Our DFT code | r2scan | 500 | Ga2Cu20Sb12Si10La4H2 | 31.839 | 11 | −249680.95979 |  | −0.713 | 0.1384 |
| Our DFT code | r2scan | 500 | Ga2Cu20Sb12Si10La4H2 | 31.839 | 11 | −249680.84323 |  | −0.738 | 0.9232 |
| Our DFT code | r2scan | 500 | Ga2Cu20Sb12Si10La4H2 | 31.839 | 11 | −249680.80732 |  | −0.714 | 1.8948 |
| Our DFT code | r2scan | 500 | Ga2Cu20Sb12Si10La4H2 | 31.839 | 11 | −249680.85915 |  | −0.767 | 0.4414 |
| Our DFT code | r2scan | 500 | Ga2Cu20Sb12Si10La4H2 | 31.839 | 11 | −249680.84087 |  | −0.720 | 0.1391 |
| Our DFT code | r2scan | 500 | Ga2Cu20Sb12Si10La4H2 | 31.839 | 11 | −249680.96209 |  | −0.703 | 0.1543 |
| Our DFT code | r2scan | 500 | Ga2Cu20Sb12Si10La4H2 | 31.839 | 11 | −249680.87086 |  | −0.703 | 0.2809 |
| Our DFT code | r2scan | 500 | Ga2Cu20Sb12Si10La4H2 | 31.839 | 18 | −249680.70293 |  | −0.722 | 0.1978 |
| Our DFT code | r2scan | 500 | Ga2Cu20Sb12Si10La4 | 33.165 | 18 | −249648.96471 |  | −0.749 | 0.1242 |
| Our DFT code | r2scan | 500 | Ga2Cu20Sb12Si10La4H2 | 31.839 | 18 | −249680.69175 |  | −0.673 | 0.1559 |
| Our DFT code | r2scan | 500 | Ga2Cu20Sb12Si10La4H2 | 31.839 | 18 | −249680.96337 |  | −0.694 | 0.1509 |
| Our DFT code | r2scan | 500 | Ga2Cu20Sb12Si10La4H2 | 31.839 | 18 | −249680.85425 |  | −0.688 | 0.2857 |

Further known sources of error: the slab's atoms that were held still.
